# Self-consistent phonons for S1: CsNa5O3

Its self-consistent runs, the preliminary ones and those for corrections included. Energies and band edges depend on the cutoff and k-points, and different programs and functionals share no zero. A gap that is reported also takes in k-points off these meshes
| Program | Functional | Cutoff (eV) | Cell | Å³/atom | k-points | Energy (eV) | Band edges on its mesh (eV) | Pressure (GPa) | Largest force (eV/Å) |
| --- | --- | --- | --- | --- | --- | --- | --- | --- | --- |
| Our DFT code | r2scan+rvv10 | 500 | Cs2Na10O6 | 15.853 | 10 | −29667.25249 | 4.8984 7.3566 | 0.212 | 0.0148 |
| Our DFT code | r2scan+rvv10 | 500 | Cs2Na10O6 | 15.954 | 10 | −29667.25418 | 4.8467 7.2796 | −0.005 | 0.0017 |
| Our DFT code | r2scan+rvv10 | 500 | Cs2Na10O6 | 15.954 | 25 | −29667.25436 | 4.8465 7.2796 | −0.004 | 0.0018 |
| Our DFT code | r2scan+rvv10 | 500 | Cs2Na10O6 | 15.954 | 16 | −29667.25439 | 4.8263 7.5286 | −0.004 | 0.0018 |
| Our DFT code | r2scan+rvv10 | 500 | Cs8Na40O24 | 16.598 | 4 | −118665.46267 | 4.6844 6.9694 | 0.180 | 1.4735 |
| Our DFT code | r2scan+rvv10 | 500 | Cs8Na40O24 | 16.598 | 4 | −118665.83167 | 4.6815 6.9224 | 0.062 | 1.2858 |
| Our DFT code | r2scan+rvv10 | 500 | Cs8Na40O24 | 16.598 | 4 | −118665.83318 | 4.8580 6.9177 | 0.186 | 2.6584 |
| Our DFT code | r2scan+rvv10 | 500 | Cs8Na40O24 | 16.598 | 4 | −118665.48046 | 4.7929 6.9006 | 0.091 | 2.1184 |
| Our DFT code | r2scan+rvv10 | 500 | Cs8Na40O24 | 16.598 | 4 | −118665.61105 | 4.6236 6.7916 | 0.207 | 1.6843 |
| Our DFT code | r2scan+rvv10 | 500 | Cs8Na40O24 | 16.598 | 4 | −118666.07461 | 4.5277 6.7637 | 0.214 | 1.1553 |
| Our DFT code | r2scan+rvv10 | 500 | Cs8Na40O24 | 16.598 | 4 | −118666.31748 | 4.6747 6.8344 | −0.068 | 1.0785 |
| Our DFT code | r2scan+rvv10 | 500 | Cs8Na40O24 | 16.598 | 4 | −118665.38198 | 4.6556 6.8626 | 0.127 | 1.7165 |
| Our DFT code | r2scan+rvv10 | 500 | Cs8Na40O24 | 16.598 | 4 | −118665.75323 | 4.6639 6.8523 | 0.080 | 1.3189 |
